# Adsorption by DFT for F1-1: CsAlSnAs2

Its self-consistent runs, the preliminary ones and those for corrections included. Energies and band edges depend on the cutoff and k-points, and different programs and functionals share no zero. A gap that is reported also takes in k-points off these meshes
| Program | Functional | Cutoff (eV) | Cell | Å³/atom | k-points | Energy (eV) | Band edges on its mesh (eV) | Pressure (GPa) | Largest force (eV/Å) |
| --- | --- | --- | --- | --- | --- | --- | --- | --- | --- |
| Our DFT code | r2scan+rvv10 | 500 | Cs4Al4Sn4As8 | 30.432 | 9 | −87959.02618 | 6.9259 7.9231 | −0.066 | 0.0405 |
| Our DFT code | r2scan+rvv10 | 500 | Cs4Al4Sn4As8 | 30.378 | 14 | −87959.05332 | 6.9328 7.9698 | 0.004 | 0.0040 |
| Our DFT code | r2scan+rvv10 | 500 | Cs4Al4Sn4As8 | 30.378 | 20 | −87959.05334 | 6.9328 7.9698 | 0.004 | 0.0042 |
| Our DFT code | r2scan+rvv10 | 500 | Cs8Al8As16Sn8 | 82.988 | 2 | −175909.40963 | 0.4250 1.6433 | −0.185 | 0.0244 |
| Our DFT code | r2scan+rvv10 | 500 | Cs8Al8As16Sn8O1 | 80.964 | 2 | −176478.32531 | 0.2404 1.7029 | −0.090 | 0.2193 |
| Our DFT code | r2scan+rvv10 (spin) | 500 | Cs8Al8As16Sn8O1 | 80.964 | 2 | −176478.32531 | 0.2404 1.7029 | −0.090 | 0.2193 |
| Our DFT code | r2scan+rvv10 | 500 | Cs8Al8As16Sn8O1 | 80.964 | 2 | −176477.11609 | 0.3599 1.7049 | −0.134 | 0.1878 |
| Our DFT code | r2scan+rvv10 (spin) | 500 | Cs8Al8As16Sn8O1 | 80.964 | 2 | −176477.11609 | 0.3600 1.7049 | −0.134 | 0.1878 |
| Our DFT code | r2scan+rvv10 | 500 | Cs8Al8As16Sn8O1 | 80.964 | 2 | −176476.74027 | 0.3989 1.6041 | −0.161 | 0.8637 |
| Our DFT code | r2scan+rvv10 (spin) | 500 | Cs8Al8As16Sn8O1 | 80.964 | 2 | −176476.74027 | 0.3989 1.6041 | −0.161 | 0.8637 |
| Our DFT code | r2scan+rvv10 | 500 | Cs8Al8As16Sn8O1 | 80.964 | 2 | −176478.32915 | 0.2365 1.7094 | −0.078 | 0.2062 |
| Our DFT code | r2scan+rvv10 | 500 | Cs8Al8As16Sn8O1 | 80.964 | 6 | −176478.69325 | 0.2257 1.6206 | −0.095 | 0.2184 |
| Our DFT code | r2scan+rvv10 | 500 | Cs8Al8As16Sn8 | 82.988 | 6 | −175909.77470 | 0.4131 1.6396 | −0.203 | 0.0441 |
| Our DFT code | r2scan+rvv10 | 500 | Cs8Al8As16Sn8 | 82.988 | 2 | −175909.40890 | 0.4242 1.6431 | −0.183 | 0.0359 |
| Our DFT code | r2scan+rvv10 | 500 | Cs8Al8As16Sn8 | 82.988 | 2 | −175909.40963 | 0.4250 1.6432 | −0.185 | 0.0243 |
| Our DFT code | r2scan+rvv10 (spin) | 500 | O1 | 1950.000 | 1 | −562.78599 | −7.8115 −5.3764 | −0.000 | 0.0000 |
| Our DFT code | r2scan+rvv10 | 500 | Cs8Al8As16Sn8C1O1 | 79.036 | 2 | −176727.82882 | 0.4995 1.5960 | −0.170 | 0.2911 |
| Our DFT code | r2scan+rvv10 | 500 | Cs8Al8As16Sn8C1O1 | 79.036 | 2 | −176727.68561 | 0.4492 1.8098 | −0.202 | 0.6746 |
| Our DFT code | r2scan+rvv10 | 500 | Cs8Al8As16Sn8C1O1 | 79.036 | 2 | −176727.35595 | 0.4707 1.6526 | −0.179 | 0.1019 |
| Our DFT code | r2scan+rvv10 | 500 | Cs8Al8As16Sn8C1O1 | 79.036 | 2 | −176727.84221 | 0.4865 1.6410 | −0.176 | 0.1145 |
| Our DFT code | r2scan+rvv10 | 500 | Cs8Al8As16Sn8C1O1 | 79.036 | 2 | −176727.72488 | 0.4601 1.8241 | −0.179 | 0.1845 |
| Our DFT code | r2scan+rvv10 | 500 | Cs8Al8As16Sn8C1O1 | 79.036 | 2 | −176727.39155 | 0.4439 1.6497 | −0.190 | 0.0287 |
| Our DFT code | r2scan+rvv10 | 500 | Cs8Al8As16Sn8C1O1 | 79.036 | 6 | −176728.19441 | 0.4759 1.5687 | −0.193 | 0.1183 |
| Our DFT code | r2scan+rvv10 | 500 | O1H2 | 650.000 | 1 | −599.93116 | −7.5160 −0.2824 | 0.000 | 0.0190 |
| Our DFT code | r2scan+rvv10 | 500 | H2 | 975.000 | 1 | −31.80144 | −10.7585 0.1427 | 0.000 | 0.0074 |
| Our DFT code | r2scan+rvv10 | 500 | O1C1 | 975.000 | 1 | −817.71853 | −9.3263 −1.5214 | 0.000 | 0.0064 |

Further known sources of error: the slab's atoms that were held still.
